# Ordering by a cluster expansion and Monte Carlo: V2CrGeF20

DFT here is VASP in r²SCAN+rVV10.

## The cells

The lattice of V2CrGeF20 (F1), in its primitive cell (Å, degrees and fractional coordinates), with the shared sites' fillings V 0.5, Cr 0.25, Ge 0.25
P1; a 5.408, b 9.513, c 14.717, α 104.1, β 98.2, γ 105.0
V/Cr/Ge 0.063 0.703 0.751
V/Cr/Ge 0.639 0.659 0.123
F 0.441 0.148 0.023
F 0.800 0.414 0.024
F 0.276 0.418 0.028
F 0.121 0.934 0.050
F 0.586 0.941 0.068
F 0.098 0.596 0.958
F 0.321 0.868 0.542
F 0.927 0.671 0.431
F 0.218 0.836 0.351
F 0.806 0.869 0.543
F 0.728 0.642 0.614
F 0.745 0.837 0.349
F 0.644 0.645 0.012
F 0.336 0.736 0.832
F 0.910 0.800 0.180
F 0.971 0.512 0.704
F 0.665 0.537 0.184
F 0.854 0.724 0.821
F 0.400 0.715 0.153
F 0.626 0.881 0.690
V/Cr/Ge 0.527 0.754 0.578
V/Cr/Ge 0.409 0.068 0.108
V/Cr/Ge 0.351 0.256 0.748
V/Cr/Ge 0.104 0.305 0.284
F 0.211 0.396 0.848
F 0.419 0.029 0.219
F 0.742 0.229 0.179
F 0.723 0.393 0.846
F 0.911 0.212 0.907
F 0.231 0.210 0.158
F 0.639 0.133 0.434
F 0.734 0.243 0.521
F 0.429 0.636 0.466
F 0.116 0.038 0.480
F 0.131 0.862 0.723
F 0.250 0.642 0.613
F 0.142 0.450 0.239
F 0.355 0.167 0.834
F 0.413 0.347 0.346
F 0.041 0.168 0.684
F 0.998 0.119 0.280
F 0.419 0.414 0.711
F 0.983 0.375 0.378
F 0.503 0.158 0.676
V/Cr/Ge 0.017 0.849 0.427
V/Cr/Ge 0.999 0.402 0.940
These earlier DFT states of the polymorph couldn't be matched to this lattice, so the fit and its Monte Carlo leave them out. Their energies from the lowest ordering on it, in meV per atom, are F1-SQS 17.94, F1-30 8.13

The last line of VASP's OSZICAR on the fine mesh, in eV for the primitive cell
F1-1, 48 atoms: 1 F= -.36127830E+03 E0= -.36127830E+03  d E =-.144779E-62  mag=     2.0001
O2, 48 atoms: 1 F= -.36124151E+03 E0= -.36124151E+03  d E =-.797505E-34  mag=     1.9992
O3, 48 atoms: 1 F= -.36123597E+03 E0= -.36123597E+03  d E =-.578238E-35  mag=     2.0001
F1-10, 48 atoms: 1 F= -.36123211E+03 E0= -.36123211E+03  d E =-.653603E-18  mag=     1.9994
O5, 48 atoms: 1 F= -.36098116E+03 E0= -.36098116E+03  d E =-.424205E-13  mag=     1.9995
O6, 48 atoms: 1 F= -.36091600E+03 E0= -.36091600E+03  d E =-.204085E-19  mag=     2.0026
O7, 48 atoms: 1 F= -.36087229E+03 E0= -.36087229E+03  d E =-.572761E-86  mag=     2.0004
O8, 48 atoms: 1 F= -.36087049E+03 E0= -.36087049E+03  d E =-.133509E-25  mag=     1.9999
O9, 48 atoms: 1 F= -.36065699E+03 E0= -.36065699E+03  d E =-.266657E-53  mag=     2.0024
O10, 48 atoms: 1 F= -.36060550E+03 E0= -.36060550E+03  d E =-.108886E-10  mag=     1.9988
O11, 48 atoms: 1 F= -.36031541E+03 E0= -.36031541E+03  d E =-.179796E-12  mag=     1.9997
O12, 48 atoms: 1 F= -.36031182E+03 E0= -.36031182E+03  d E =-.124760E-21  mag=     1.9997
O13, 48 atoms: 1 F= -.36030197E+03 E0= -.36030197E+03  d E =-.220353E-11  mag=     2.0001

Orderings in DFT, in meV per atom from the lowest. Those without an earlier name are named O with their rank
| Ordering | Atoms | Space group | Volume (Å³/atom) | Gap in r²SCAN+rVV10 (eV) | DFT | Predicted with it left out |
| --- | --- | --- | --- | --- | --- | --- |
| F1-1 | 48 | P1 | 13.30 | 0.733 | 0.00 | 1.91 |
| O2 | 48 | P1 | 13.29 | 0.540 | 0.77 | 5.10 |
| O3 | 48 | P1 | 13.21 | 0.771 | 0.88 | 4.36 |
| F1-10 | 48 | P1 | 13.31 | 0.475 | 0.96 | 1.33 |
| O5 | 48 | P1 | 13.78 | 0.500 | 6.19 | 6.26 |
| O6 | 48 | P1 | 13.91 | 0.648 | 7.55 | 11.96 |
| O7 | 48 | P1 | 13.43 | 0.840 | 8.46 | 13.01 |
| O8 | 48 | P1 | 13.42 | 0.797 | 8.50 | 8.04 |
| O9 | 48 | P1 | 13.73 | 0.682 | 12.94 | 14.32 |
| O10 | 48 | P1 | 13.93 | 0.586 | 14.02 | 6.35 |
| O11 | 48 | P1 | 13.86 | 0.795 | 20.06 | 12.36 |
| O12 | 48 | P1 | 13.92 | 0.759 | 20.14 | 19.60 |
| O13 | 48 | P1 | 13.88 | 0.698 | 20.34 | 10.86 |

## The lowest new orderings as DFT relaxed them

O2: a 5.349, b 9.307, c 14.115, α 105.5, β 97.7, γ 105.0
V 0.045 0.685 0.726
Cr 0.635 0.610 0.106
F 0.457 0.176 0.031
F 0.819 0.457 0.046
F 0.297 0.443 0.037
F 0.135 0.932 0.046
F 0.628 0.963 0.073
F 0.106 0.624 0.964
F 0.319 0.881 0.540
F 0.929 0.664 0.429
F 0.225 0.838 0.349
F 0.810 0.881 0.537
F 0.736 0.645 0.613
F 0.748 0.840 0.345
F 0.619 0.641 0.993
F 0.325 0.713 0.810
F 0.932 0.750 0.163
F 0.938 0.483 0.685
F 0.630 0.513 0.192
F 0.849 0.713 0.809
F 0.457 0.727 0.156
F 0.632 0.895 0.696
Ge 0.527 0.762 0.576
V 0.426 0.070 0.114
V 0.362 0.267 0.754
Cr 0.089 0.289 0.286
F 0.194 0.403 0.843
F 0.414 0.026 0.226
F 0.743 0.241 0.197
F 0.708 0.408 0.849
F 0.897 0.225 0.922
F 0.225 0.211 0.167
F 0.631 0.116 0.433
F 0.721 0.241 0.523
F 0.424 0.633 0.456
F 0.128 0.057 0.479
F 0.126 0.870 0.715
F 0.243 0.645 0.614
F 0.152 0.455 0.253
F 0.348 0.176 0.844
F 0.393 0.325 0.358
F 0.057 0.164 0.681
F 0.974 0.096 0.276
F 0.417 0.423 0.706
F 0.963 0.357 0.387
F 0.538 0.170 0.686
V 0.020 0.856 0.430
Ge 0.000 0.424 0.944
Energy 0.77 meV per atom.

O3: a 5.346, b 9.269, c 14.113, α 105.4, β 97.9, γ 105.2
Cr 0.048 0.689 0.727
V 0.641 0.612 0.109
F 0.450 0.169 0.025
F 0.810 0.451 0.046
F 0.297 0.440 0.040
F 0.119 0.928 0.043
F 0.610 0.952 0.066
F 0.106 0.623 0.968
F 0.321 0.882 0.543
F 0.929 0.666 0.435
F 0.219 0.834 0.350
F 0.807 0.883 0.538
F 0.736 0.647 0.615
F 0.753 0.834 0.345
F 0.619 0.641 0.993
F 0.324 0.721 0.815
F 0.945 0.747 0.162
F 0.942 0.490 0.690
F 0.639 0.513 0.196
F 0.859 0.720 0.813
F 0.456 0.725 0.157
F 0.637 0.900 0.698
Ge 0.529 0.764 0.579
V 0.416 0.064 0.108
V 0.363 0.271 0.754
V 0.088 0.291 0.283
F 0.196 0.403 0.845
F 0.419 0.027 0.222
F 0.752 0.234 0.187
F 0.710 0.407 0.849
F 0.896 0.222 0.921
F 0.227 0.211 0.163
F 0.631 0.113 0.433
F 0.719 0.245 0.521
F 0.420 0.630 0.459
F 0.126 0.053 0.479
F 0.127 0.871 0.714
F 0.247 0.647 0.618
F 0.153 0.461 0.249
F 0.346 0.172 0.841
F 0.398 0.328 0.353
F 0.056 0.171 0.679
F 0.977 0.093 0.275
F 0.420 0.431 0.709
F 0.951 0.357 0.381
F 0.535 0.174 0.683
Cr 0.020 0.854 0.434
Ge 0.000 0.422 0.946
Energy 0.88 meV per atom.

## Every temperature

Canonical Monte Carlo (mchammer), cooling 16 boxes of 12×6×4 cells with 2304 shared sites, for about 54 kept sweeps at each temperature. Energies are from the lowest ordering in DFT, and ± is the standard error over the boxes. Vibrations are left out. The random limit, as the mean of 60 random fillings of one box, has 10.86 meV per atom (its height over that ordering's fitted energy varies by ± 1.82 over refits), and an entropy of 0.1733 k per atom, from which the rest is integrated. Its error grows on cooling, and can take it below zero
| T (K) | Energy (meV/atom) | Heat capacity (k per shared site) | Entropy (k/atom) | Free energy (meV/atom) |
| --- | --- | --- | --- | --- |
| 40000 | 10.63 ± 0.01 | 0.000 ± 0.000 | 0.1733 | −586.56 |
| 16000 | 10.43 ± 0.01 | 0.001 ± 0.000 | 0.1732 | −228.31 |
| 9000 | 10.18 ± 0.01 | 0.004 ± 0.000 | 0.1729 | −123.91 |
| 6000 | 9.88 ± 0.01 | 0.010 ± 0.001 | 0.1724 | −79.27 |
| 4000 | 9.39 ± 0.01 | 0.023 ± 0.001 | 0.1712 | −49.63 |
| 3000 | 8.94 ± 0.01 | 0.041 ± 0.003 | 0.1697 | −34.93 |
| 2400 | 8.47 ± 0.01 | 0.072 ± 0.006 | 0.1677 | −26.21 |
| 2000 | 8.01 ± 0.01 | 0.088 ± 0.006 | 0.1652 | −20.47 |
| 1700 | 7.45 ± 0.01 | 0.124 ± 0.008 | 0.1617 | −16.24 |
| 1450 | 6.87 ± 0.01 | 0.171 ± 0.011 | 0.1574 | −12.79 |
| 1200 | 6.06 ± 0.01 | 0.231 ± 0.014 | 0.1503 | −9.47 |
| 1050 | 5.48 ± 0.01 | 0.298 ± 0.016 | 0.1442 | −7.57 |
| 900 | 4.69 ± 0.01 | 0.392 ± 0.018 | 0.1347 | −5.76 |
| 799 | 4.12 ± 0.01 | 0.411 ± 0.023 | 0.1270 | −4.62 |
| 780 | 4.00 ± 0.01 | 0.402 ± 0.017 | 0.1252 | −4.41 |
| 737 | 3.73 ± 0.01 | 0.419 ± 0.024 | 0.1210 | −3.96 |
| 707 | 3.53 ± 0.01 | 0.434 ± 0.020 | 0.1178 | −3.65 |
| 680 | 3.34 ± 0.00 | 0.437 ± 0.014 | 0.1147 | −3.38 |
| 645 | 3.12 ± 0.01 | 0.450 ± 0.012 | 0.1108 | −3.04 |
| 615 | 2.91 ± 0.01 | 0.442 ± 0.017 | 0.1069 | −2.76 |
| 600 | 2.82 ± 0.01 | 0.440 ± 0.020 | 0.1052 | −2.62 |
| 584 | 2.72 ± 0.00 | 0.447 ± 0.020 | 0.1031 | −2.48 |
| 553 | 2.50 ± 0.00 | 0.444 ± 0.023 | 0.0988 | −2.21 |
| 520 | 2.28 ± 0.01 | 0.425 ± 0.019 | 0.0940 | −1.93 |
| 492 | 2.10 ± 0.01 | 0.372 ± 0.020 | 0.0899 | −1.71 |
| 450 | 1.84 ± 0.01 | 0.367 ± 0.027 | 0.0835 | −1.39 |
| 390 | 1.52 ± 0.01 | 0.351 ± 0.036 | 0.0746 | −0.98 |
| 340 | 1.27 ± 0.01 | 0.261 ± 0.024 | 0.0666 | −0.68 |
| 300 | 1.10 ± 0.01 | 0.271 ± 0.031 | 0.0604 | −0.46 |
| 260 | 0.94 ± 0.00 | 0.197 ± 0.020 | 0.0535 | −0.26 |
| 225 | 0.81 ± 0.00 | 0.176 ± 0.016 | 0.0473 | −0.11 |
| 195 | 0.71 ± 0.00 | 0.152 ± 0.012 | 0.0419 | 0.01 |
| 170 | 0.63 ± 0.00 | 0.142 ± 0.014 | 0.0368 | 0.09 |
| 145 | 0.58 ± 0.00 | 0.132 ± 0.014 | 0.0327 | 0.17 |
| 125 | 0.52 ± 0.00 | 0.109 ± 0.015 | 0.0283 | 0.22 |
| 105 | 0.48 ± 0.00 | 0.067 ± 0.009 | 0.0242 | 0.27 |
| 90 | 0.46 ± 0.00 | 0.059 ± 0.006 | 0.0213 | 0.29 |
| 75 | 0.44 ± 0.00 | 0.039 ± 0.006 | 0.0183 | 0.32 |
| 62 | 0.43 ± 0.00 | 0.019 ± 0.003 | 0.0170 | 0.34 |
| 50 | 0.43 ± 0.00 | 0.014 ± 0.004 | 0.0158 | 0.36 |
| 40 | 0.42 ± 0.00 | 0.008 ± 0.005 | 0.0153 | 0.37 |

Order of V/Cr/Ge in those boxes. α is the Warren–Cowley parameter of a shell, with its number of neighbours: negative where unlike neighbours are commoner than by chance. The strongest wave's share of the occupations' variance, and the correlation beyond a quarter of the box along each axis (a root mean square), are near 0 without long-range order. Both leave out the order that comes from each element's preference for kinds of site, which the next table has, so they are also 0 in a crystal that is fully ordered in that way
| T (K) | α at 3.82 Å (2) | α at 3.99 Å (0.25) | α at 4.22 Å (0.25) | α at 4.40 Å (0.75) | α at 5.26 Å (6.5) | Strongest wave | Far along a | Far along b | Far along c |
| --- | --- | --- | --- | --- | --- | --- | --- | --- | --- |
| 40000 | −0.003 | 0.005 | −0.004 | 0.003 | −0.001 | 0.013 | 0.02 | 0.02 | 0.02 |
| 16000 | −0.005 | 0.004 | −0.004 | 0.006 | 0.000 | 0.013 | 0.02 | 0.02 | 0.02 |
| 9000 | −0.008 | 0.010 | −0.017 | 0.007 | 0.001 | 0.013 | 0.02 | 0.02 | 0.02 |
| 6000 | −0.013 | 0.024 | −0.026 | 0.013 | 0.003 | 0.012 | 0.02 | 0.02 | 0.02 |
| 4000 | −0.024 | 0.035 | −0.046 | 0.016 | 0.004 | 0.013 | 0.01 | 0.02 | 0.02 |
| 3000 | −0.036 | 0.037 | −0.066 | 0.015 | 0.012 | 0.013 | 0.02 | 0.01 | 0.02 |
| 2400 | −0.052 | 0.052 | −0.104 | 0.011 | 0.014 | 0.012 | 0.02 | 0.02 | 0.01 |
| 2000 | −0.067 | 0.059 | −0.134 | 0.007 | 0.022 | 0.012 | 0.02 | 0.02 | 0.02 |
| 1700 | −0.090 | 0.073 | −0.178 | 0.009 | 0.031 | 0.012 | 0.02 | 0.02 | 0.02 |
| 1450 | −0.117 | 0.093 | −0.224 | −0.006 | 0.041 | 0.012 | 0.02 | 0.02 | 0.02 |
| 1200 | −0.158 | 0.111 | −0.295 | −0.024 | 0.057 | 0.012 | 0.02 | 0.02 | 0.02 |
| 1050 | −0.189 | 0.131 | −0.347 | −0.027 | 0.069 | 0.012 | 0.01 | 0.02 | 0.02 |
| 900 | −0.234 | 0.158 | −0.406 | −0.050 | 0.090 | 0.011 | 0.01 | 0.02 | 0.01 |
| 799 | −0.266 | 0.180 | −0.455 | −0.061 | 0.103 | 0.011 | 0.01 | 0.01 | 0.02 |
| 780 | −0.273 | 0.184 | −0.466 | −0.065 | 0.106 | 0.011 | 0.01 | 0.01 | 0.01 |
| 737 | −0.290 | 0.198 | −0.483 | −0.070 | 0.114 | 0.010 | 0.01 | 0.01 | 0.01 |
| 707 | −0.301 | 0.210 | −0.498 | −0.076 | 0.119 | 0.010 | 0.01 | 0.01 | 0.01 |
| 680 | −0.313 | 0.219 | −0.509 | −0.080 | 0.125 | 0.010 | 0.01 | 0.01 | 0.01 |
| 645 | −0.325 | 0.236 | −0.524 | −0.083 | 0.130 | 0.010 | 0.01 | 0.01 | 0.01 |
| 615 | −0.337 | 0.251 | −0.536 | −0.088 | 0.137 | 0.010 | 0.01 | 0.01 | 0.01 |
| 600 | −0.341 | 0.257 | −0.541 | −0.089 | 0.139 | 0.010 | 0.01 | 0.01 | 0.01 |
| 584 | −0.347 | 0.266 | −0.546 | −0.090 | 0.142 | 0.010 | 0.01 | 0.01 | 0.01 |
| 553 | −0.358 | 0.283 | −0.557 | −0.094 | 0.148 | 0.009 | 0.01 | 0.01 | 0.01 |
| 520 | −0.370 | 0.310 | −0.568 | −0.098 | 0.154 | 0.009 | 0.01 | 0.01 | 0.01 |
| 492 | −0.378 | 0.326 | −0.576 | −0.100 | 0.161 | 0.009 | 0.01 | 0.01 | 0.01 |
| 450 | −0.390 | 0.359 | −0.585 | −0.105 | 0.168 | 0.009 | 0.01 | 0.01 | 0.01 |
| 390 | −0.403 | 0.408 | −0.593 | −0.106 | 0.179 | 0.008 | 0.01 | 0.01 | 0.01 |
| 340 | −0.412 | 0.459 | −0.596 | −0.101 | 0.188 | 0.008 | 0.01 | 0.01 | 0.01 |
| 300 | −0.418 | 0.500 | −0.599 | −0.097 | 0.195 | 0.008 | 0.01 | 0.01 | 0.01 |
| 260 | −0.423 | 0.551 | −0.600 | −0.085 | 0.203 | 0.008 | 0.01 | 0.01 | 0.01 |
| 225 | −0.426 | 0.602 | −0.600 | −0.072 | 0.207 | 0.008 | 0.01 | 0.01 | 0.01 |
| 195 | −0.427 | 0.646 | −0.600 | −0.058 | 0.211 | 0.007 | 0.01 | 0.01 | 0.01 |
| 170 | −0.424 | 0.703 | −0.600 | −0.044 | 0.213 | 0.008 | 0.01 | 0.01 | 0.01 |
| 145 | −0.422 | 0.742 | −0.600 | −0.033 | 0.213 | 0.008 | 0.01 | 0.01 | 0.01 |
| 125 | −0.419 | 0.793 | −0.600 | −0.021 | 0.214 | 0.009 | 0.01 | 0.01 | 0.01 |
| 105 | −0.415 | 0.839 | −0.600 | −0.012 | 0.211 | 0.008 | 0.01 | 0.01 | 0.01 |
| 90 | −0.413 | 0.869 | −0.600 | −0.007 | 0.211 | 0.008 | 0.01 | 0.01 | 0.01 |
| 75 | −0.410 | 0.902 | −0.600 | −0.006 | 0.206 | 0.009 | 0.01 | 0.01 | 0.01 |
| 62 | −0.409 | 0.915 | −0.600 | −0.006 | 0.204 | 0.009 | 0.01 | 0.01 | 0.01 |
| 50 | −0.408 | 0.924 | −0.600 | −0.005 | 0.203 | 0.010 | 0.01 | 0.01 | 0.01 |
| 40 | −0.408 | 0.926 | −0.600 | −0.006 | 0.202 | 0.010 | 0.01 | 0.01 | 0.01 |

The three sizes side by side, as 4×4×2 / 6×4×4 / 12×6×4 cells, with about 2667 / 374 / 54 kept sweeps at each temperature. A larger box whose energy stays above a smaller one's may have fallen out of equilibrium, and its entropy is then too high
| T (K) | Energy (meV/atom) | Heat capacity (k per shared site) | Strongest wave of V/Cr/Ge |
| --- | --- | --- | --- |
| 40000 | 10.63 / 10.63 / 10.63 | 0.00 / 0.00 / 0.00 | 0.09 / 0.03 / 0.01 |
| 16000 | 10.42 / 10.42 / 10.43 | 0.00 / 0.00 / 0.00 | 0.09 / 0.03 / 0.01 |
| 9000 | 10.17 / 10.16 / 10.18 | 0.00 / 0.00 / 0.00 | 0.09 / 0.03 / 0.01 |
| 6000 | 9.85 / 9.87 / 9.88 | 0.01 / 0.01 / 0.01 | 0.09 / 0.03 / 0.01 |
| 4000 | 9.39 / 9.41 / 9.39 | 0.02 / 0.02 / 0.02 | 0.09 / 0.03 / 0.01 |
| 3000 | 8.93 / 8.93 / 8.94 | 0.04 / 0.04 / 0.04 | 0.09 / 0.03 / 0.01 |
| 2400 | 8.45 / 8.46 / 8.47 | 0.07 / 0.06 / 0.07 | 0.09 / 0.03 / 0.01 |
| 2000 | 7.98 / 7.95 / 8.01 | 0.10 / 0.10 / 0.09 | 0.09 / 0.03 / 0.01 |
| 1700 | 7.45 / 7.48 / 7.45 | 0.14 / 0.14 / 0.12 | 0.09 / 0.03 / 0.01 |
| 1450 | 6.90 / 6.91 / 6.87 | 0.19 / 0.19 / 0.17 | 0.09 / 0.03 / 0.01 |
| 1200 | 6.08 / 6.06 / 6.06 | 0.27 / 0.26 / 0.23 | 0.08 / 0.03 / 0.01 |
| 1050 | 5.42 / 5.46 / 5.48 | 0.32 / 0.31 / 0.30 | 0.08 / 0.03 / 0.01 |
| 900 | 4.68 / 4.70 / 4.69 | 0.39 / 0.38 / 0.39 | 0.08 / 0.03 / 0.01 |
| 799 | 4.08 / 4.11 / 4.12 | 0.44 / 0.42 / 0.41 | 0.07 / 0.03 / 0.01 |
| 780 | 3.99 / 3.99 / 4.00 | 0.44 / 0.44 / 0.40 | 0.07 / 0.03 / 0.01 |
| 737 | 3.70 / 3.72 / 3.73 | 0.44 / 0.44 / 0.42 | 0.07 / 0.03 / 0.01 |
| 707 | 3.50 / 3.52 / 3.53 | 0.45 / 0.46 / 0.43 | 0.07 / 0.03 / 0.01 |
| 680 | 3.33 / 3.34 / 3.34 | 0.46 / 0.46 / 0.44 | 0.07 / 0.03 / 0.01 |
| 645 | 3.09 / 3.11 / 3.12 | 0.45 / 0.46 / 0.45 | 0.07 / 0.03 / 0.01 |
| 615 | 2.90 / 2.91 / 2.91 | 0.46 / 0.46 / 0.44 | 0.07 / 0.03 / 0.01 |
| 600 | 2.79 / 2.81 / 2.82 | 0.46 / 0.47 / 0.44 | 0.07 / 0.03 / 0.01 |
| 584 | 2.68 / 2.71 / 2.72 | 0.45 / 0.47 / 0.45 | 0.06 / 0.03 / 0.01 |
| 553 | 2.48 / 2.50 / 2.50 | 0.47 / 0.46 / 0.44 | 0.06 / 0.02 / 0.01 |
| 520 | 2.27 / 2.28 / 2.28 | 0.44 / 0.46 / 0.42 | 0.06 / 0.02 / 0.01 |
| 492 | 2.09 / 2.10 / 2.10 | 0.46 / 0.45 / 0.37 | 0.06 / 0.02 / 0.01 |
| 450 | 1.82 / 1.85 / 1.84 | 0.40 / 0.41 / 0.37 | 0.06 / 0.02 / 0.01 |
| 390 | 1.50 / 1.51 / 1.52 | 0.35 / 0.34 / 0.35 | 0.05 / 0.02 / 0.01 |
| 340 | 1.25 / 1.27 / 1.27 | 0.32 / 0.30 / 0.26 | 0.05 / 0.02 / 0.01 |
| 300 | 1.09 / 1.09 / 1.10 | 0.30 / 0.28 / 0.27 | 0.05 / 0.02 / 0.01 |
| 260 | 0.92 / 0.93 / 0.94 | 0.27 / 0.26 / 0.20 | 0.04 / 0.02 / 0.01 |
| 225 | 0.78 / 0.80 / 0.81 | 0.25 / 0.23 / 0.18 | 0.04 / 0.02 / 0.01 |
| 195 | 0.68 / 0.70 / 0.71 | 0.23 / 0.24 / 0.15 | 0.04 / 0.02 / 0.01 |
| 170 | 0.61 / 0.61 / 0.63 | 0.22 / 0.21 / 0.14 | 0.04 / 0.02 / 0.01 |
| 145 | 0.54 / 0.55 / 0.58 | 0.16 / 0.16 / 0.13 | 0.04 / 0.02 / 0.01 |
| 125 | 0.49 / 0.50 / 0.52 | 0.16 / 0.14 / 0.11 | 0.04 / 0.02 / 0.01 |
| 105 | 0.45 / 0.46 / 0.48 | 0.12 / 0.11 / 0.07 | 0.04 / 0.02 / 0.01 |
| 90 | 0.43 / 0.44 / 0.46 | 0.10 / 0.09 / 0.06 | 0.04 / 0.02 / 0.01 |
| 75 | 0.41 / 0.42 / 0.44 | 0.07 / 0.05 / 0.04 | 0.03 / 0.02 / 0.01 |
| 62 | 0.39 / 0.41 / 0.43 | 0.04 / 0.02 / 0.02 | 0.03 / 0.02 / 0.01 |
| 50 | 0.39 / 0.41 / 0.43 | 0.01 / 0.01 / 0.01 | 0.03 / 0.02 / 0.01 |
| 40 | 0.39 / 0.41 / 0.42 | 0.00 / 0.00 / 0.01 | 0.03 / 0.02 / 0.01 |
